# Charges and bonding: Ba3Ta4Ga13, polymorph F1-4

Calculated with VASP (r²SCAN+rVV10 and r²SCAN).

Ba3Ta4Ga13 is treated as an alloy, with no charges.

Charges and bonding of Ba3Ta4Ga13 in polymorph F1-4
Structure: F1-4 (Cm), 40 atoms
Method: Bader basins of the density in r²SCAN with rVV10, by critic2

Bader charges (e) and basin volumes (Å³), as each element's mean (± is the change with lighter settings, and at least 0.01)
Ba: +1.18 ± 0.01, volume 27.4, sites from +1.14 to +1.21
Ta: +0.42 ± 0.01, volume 16.9, sites from +0.33 to +0.51
Ga: -0.40 ± 0.01, volume 21.5, sites from -0.58 to -0.28

Hirshfeld charges (e), as each element's mean
Ba +0.08, Ta -0.03, Ga -0.01

Least density on the line between neighbours (e/Å³), as a mean, with their mean distance and the ELF there
Ta–Ta: 0.34 at 2.89 Å, ELF 0.40
Ga–Ga: 0.28 at 2.67 Å, ELF 0.52
Ta–Ga: 0.26 at 2.85 Å, ELF 0.29
Ba–Ga: 0.09 at 3.52 Å, ELF 0.09
Ba–Ta: 0.07 at 4.13 Å, ELF 0.09
Ba–Ba: 0.04 at 4.31 Å, ELF 0.04

Range of the smooth density's electrostatic energy at the nuclei, among each element's sites (eV; not core levels: no exchange, correlation or one-centre terms)
Ba 0.51, Ta 0.72, Ga 0.56

Wall time and hardware
Rough PBE steps, only to start the orbitals (for the charges; the 3 starts that it took to settle the electrons), in VASP at 600 eV, 40 atoms of F1-4 (Cm), 33 k-points, 300 bands: 1862 s on 60 CPU cores (AMD EPYC)
r²SCAN+rVV10, self-consistent (for the charges; the 4 passes that it took to settle the electrons), in VASP at 600 eV, 40 atoms of F1-4 (Cm), 33 k-points, 300 bands: 14002 s on 60 CPU cores (AMD EPYC)
r²SCAN+rVV10, ELF of converged orbitals (for the charges), in VASP at 600 eV, 40 atoms of F1-4 (Cm), 33 k-points, 300 bands: 50 s on 60 CPU cores (AMD EPYC)
Rough PBE steps, only to start the orbitals (for the charges' error bars; the 3 starts that it took to settle the electrons), in VASP at 500 eV, 40 atoms of F1-4 (Cm), 10 k-points, 288 bands: 1290 s on 16 CPU cores (AMD EPYC)
r²SCAN, self-consistent (for the charges' error bars; the 4 passes that it took to settle the electrons), in VASP at 500 eV, 40 atoms of F1-4 (Cm), 10 k-points, 288 bands: 9090 s on 16 CPU cores (AMD EPYC)
Bader basins in critic2, 40 atoms of F1-4 (Cm), grid 72×144×432: 10.9 s with 16 CPU threads (AMD EPYC)
Hirshfeld charges in critic2, 40 atoms of F1-4 (Cm), grid 72×144×432: 25.3 s with 16 CPU threads (AMD EPYC)
